# Molecular dynamics: survival, melting and thermal motion: Fe5Pd4O2F14, polymorph S10

The nominal charges in Fe5Pd4O2F14 are Fe +2, Pd +2, O -2 and F -1.

Heating polymorph S10 at 20 K/ps and zero pressure in the learned potential (225 atoms, classical nuclei, and no surface, so a crystal superheats); ± is the standard error over runs, or half the step between readings if larger
run   mean order stays under 0.25 (K)  all atoms flow (K)  run ended (K)
1     1640                             1680                1840, flowing
2     1640                             1680                1840, flowing
3     1640                             1680                1840, flowing
mean  1640 ± 20                        1680 ± 20

The melt less the crystal, both at 1160 K; ± is from five blocks of 8 ps in all, doubled for their correlation, and leaves out slower swings of the melt, which may not have settled in so short a run
enthalpy, the heat of melting (meV/atom)  105 ± 10
change of volume (Å³/atom)                0.30 ± 0.13

A slab of the crystal beside its melt, which began as a third of the box, 40 ps at each temperature after 4 ps of settling; the rise is between the run's first and last 6 ps, so it misses what melted sooner and can be small where the slab has gone; ± is from the enthalpy's scatter, allowing for its correlation; only growth shows that a run is below the melting point, since a slab can stand this long above it
T (K)  enthalpy's rise (% of the heat of melting)  slab's atoms still in place, steadiest element (%)  melt on the lattice (%)
940    -15 ± 3                                     100                                                 4 to 8
1060   -32 ± 7                                     88                                                  2 to 9
1180   -17 ± 6                                     100                                                 5 to 5
1290   15 ± 8                                      4                                                   6 to 4
1410   32 ± 8                                      0                                                   5 to 6
1530   -8 ± 6                                      3                                                   2 to 3

Fixed temperatures, 50 ps each; ± is from five blocks; the enthalpy is from the crystal at rest; order is 1 at rest, and falls to 0 in a liquid but also where whole layers slide or groups turn; moves are over the last 40 ps, after settling; relaxed is the last frame at 0 K against the start
T set (K)  found (K)  enthalpy (meV/atom)  V (Å³/atom)     mean order  elements' order  atoms beyond 2 Å, 6 Å (%)  relaxed (meV/atom)
300        299        78.5 ± 0.7           14.552 ± 0.014  0.95        0.93 to 0.99     0, 0                       0.0
525        525        139.6 ± 0.9          14.769 ± 0.018  0.90        0.84 to 0.98     0, 0                       0.0
750        742        198.0 ± 1.7          14.806 ± 0.034  0.86        0.80 to 0.97     0, 0                       1.2
950        967        260.6 ± 2.9          14.895 ± 0.026  0.81        0.71 to 0.95     0, 0                       0.0
1175       1164       320.5 ± 4.0          14.955 ± 0.020  0.77        0.66 to 0.93     3, 0                       5.4

Straight lines through the runs set at 300, 525, 750 and 950 K, against the temperatures found
volume expansion (10⁻⁶/K)  33 ± 8
heat capacity (k/atom)     3.16 ± 0.05

Motion with no defects put in: the thermal factor B at 300 K, which is 8π² times an atom's variance along one direction, among those that kept to one site; and the moves from start to end of 40 ps at 1175 K; D is an upper limit where under two atoms went 6 Å
element  B (Å²)       atoms in B  atoms beyond 2 Å  beyond 6 Å  D (cm²/s)
O        0.56 ± 0.02  18          0 of 18           0           not resolved
F        1.45 ± 0.02  126         6 of 126          0           not resolved
Fe       0.45 ± 0.01  45          0 of 45           0           not resolved
Pd       0.50 ± 0.01  36          0 of 36           0           not resolved

Configurations for which the potential warned that its answers are less reliable, which the errors here leave out
in                              share (%)
the heating                     69
the runs beside the melt        36
the runs at fixed temperatures  86

Wall time and hardware
Molecular dynamics (heating, beside the melt, fixed temperatures) in the learned potential, 225 to 675 atoms, 413718 configurations: 1699 s on one NVIDIA H100 shared with up to 1 other run
